# A molecule's splitting by DFT for S99: Fr3Pd5

Its self-consistent runs, the preliminary ones and those for corrections included. Energies and band edges depend on the cutoff and k-points, and different programs and functionals share no zero. A gap that is reported also takes in k-points off these meshes
| Program | Functional | Cutoff (eV) | Cell | Å³/atom | k-points | Energy (eV) | Band edges on its mesh (eV) | Pressure (GPa) | Largest force (eV/Å) |
| --- | --- | --- | --- | --- | --- | --- | --- | --- | --- |
| Our DFT code | r2scan | 500 | Fr6Pd10 | 34.414 | 8 | −158203.85945 |  | 0.851 | 0.0658 |
| Our DFT code | r2scan | 500 | Fr6Pd10 | 34.414 | 24 | −158203.90923 |  | 0.752 | 0.0035 |
| Our DFT code | r2scan | 500 | Fr6Pd10 | 34.414 | 50 | −158203.89340 |  | 0.772 | 0.0142 |
| Our DFT code | r2scan | 500 | Fr6Pd10 | 84.120 | 10 | −158203.70468 |  | 0.188 | 0.0045 |
| Our DFT code | r2scan (spin) | 500 | O2 | 975.000 | 1 | −1131.96611 | −7.3214 −3.9109 | −0.000 | 0.0026 |
| Our DFT code | r2scan (spin) | 500 | O2 | 975.000 | 1 | −1131.96611 | −7.3214 −3.9109 | −0.000 | 0.0023 |
| Our DFT code | r2scan (spin) | 500 | Fr12Pd20O2 | 79.172 | 4 | −317540.52003 |  | 0.174 | 0.9980 |
| Our DFT code | r2scan | 500 | Fr12Pd20 | 84.120 | 4 | −316407.48583 |  | 0.186 | 0.0485 |
| Our DFT code | r2scan (spin) | 500 | Fr12Pd20O2 | 79.172 | 4 | −317540.29432 |  | 0.173 | 0.5899 |
| Our DFT code | r2scan (spin) | 500 | Fr12Pd20O2 | 79.172 | 4 | −317540.61514 |  | 0.070 | 0.5436 |
| Our DFT code | r2scan (spin) | 500 | Fr12Pd20O2 | 79.172 | 4 | −317540.66340 |  | 0.086 | 0.4769 |
| Our DFT code | r2scan (spin) | 500 | Fr12Pd20O2 | 79.172 | 4 | −317540.60078 |  | 0.034 | 0.2186 |
| Our DFT code | r2scan (spin) | 500 | Fr12Pd20O2 | 79.172 | 4 | −317540.63100 |  | 0.076 | 0.1904 |
| Our DFT code | r2scan (spin) | 500 | Fr12Pd20O2 | 79.172 | 4 | −317540.63798 |  | 0.054 | 0.2205 |
| Our DFT code | r2scan (spin) | 500 | Fr12Pd20O2 | 79.172 | 4 | −317540.64021 |  | 0.070 | 0.1963 |
| Our DFT code | r2scan (spin) | 500 | Fr12Pd20O2 | 79.172 | 4 | −317540.64153 |  | 0.056 | 0.2022 |
| Our DFT code | r2scan (spin) | 500 | Fr12Pd20O2 | 79.172 | 4 | −317540.64174 |  | 0.057 | 0.2096 |
| Our DFT code | r2scan (spin) | 500 | Fr12Pd20O2 | 79.172 | 4 | −317540.67405 |  | 0.077 | 0.4300 |
| Our DFT code | r2scan (spin) | 500 | Fr12Pd20O2 | 79.172 | 4 | −317539.85818 |  | 0.244 | 2.2853 |
| Our DFT code | r2scan (spin) | 500 | Fr12Pd20O2 | 79.172 | 4 | −317539.95009 |  | 0.140 | 0.1414 |
| Our DFT code | r2scan (spin) | 500 | Fr12Pd20O2 | 79.172 | 4 | −317540.04031 |  | 0.133 | 0.2146 |
| Our DFT code | r2scan (spin) | 500 | Fr12Pd20O2 | 79.172 | 4 | −317540.16705 |  | 0.096 | 0.2722 |
| Our DFT code | r2scan (spin) | 500 | Fr12Pd20O2 | 79.172 | 4 | −317540.33171 |  | 0.068 | 0.3571 |
| Our DFT code | r2scan (spin) | 500 | Fr12Pd20O2 | 79.172 | 4 | −317540.66495 |  | 0.064 | 0.1976 |
| Our DFT code | r2scan (spin) | 500 | Fr12Pd20O2 | 79.172 | 4 | −317540.55377 |  | 0.079 | 0.2856 |
| Our DFT code | r2scan (spin) | 500 | Fr12Pd20O2 | 79.172 | 4 | −317540.63352 |  | 0.042 | 0.3654 |
| Our DFT code | r2scan (spin) | 500 | Fr12Pd20O2 | 79.172 | 4 | −317541.04995 |  | 0.018 | 0.7115 |
| Our DFT code | r2scan (spin) | 500 | Fr12Pd20O2 | 79.172 | 4 | −317541.27435 |  | −0.004 | 0.2791 |
| Our DFT code | r2scan (spin) | 500 | Fr12Pd20O2 | 79.172 | 4 | −317541.19567 |  | 0.003 | 0.2659 |
| Our DFT code | r2scan (spin) | 500 | Fr12Pd20O2 | 79.172 | 4 | −317541.10863 |  | −0.034 | 0.3298 |
| Our DFT code | r2scan (spin) | 500 | Fr12Pd20O2 | 79.172 | 4 | −317541.18281 |  | 0.059 | 0.3055 |
| Our DFT code | r2scan (spin) | 500 | Fr12Pd20O2 | 79.172 | 4 | −317541.18224 |  | 0.088 | 0.3419 |
| Our DFT code | r2scan (spin) | 500 | Fr12Pd20O2 | 79.172 | 4 | −317541.22532 |  | 0.024 | 0.3092 |
| Our DFT code | r2scan (spin) | 500 | Fr12Pd20O2 | 79.172 | 4 | −317541.19468 |  | 0.053 | 0.3934 |
| Our DFT code | r2scan (spin) | 500 | Fr12Pd20O2 | 79.172 | 4 | −317540.87882 |  | 0.148 | 0.2577 |
| Our DFT code | r2scan (spin) | 500 | Fr12Pd20O2 | 79.172 | 4 | −317541.08539 |  | 0.062 | 0.3550 |
| Our DFT code | r2scan (spin) | 500 | Fr12Pd20O2 | 79.172 | 4 | −317541.28159 |  | 0.057 | 0.2608 |
| Our DFT code | r2scan (spin) | 500 | Fr12Pd20O2 | 79.172 | 4 | −317541.26919 |  | 0.075 | 0.2351 |
| Our DFT code | r2scan (spin) | 500 | Fr12Pd20O2 | 79.172 | 4 | −317542.01373 |  | 0.073 | 0.3642 |
| Our DFT code | r2scan (spin) | 500 | Fr12Pd20O2 | 79.172 | 11 | −317540.72566 |  | 0.055 | 0.2033 |
| Our DFT code | r2scan | 500 | Fr12Pd20 | 84.120 | 9 | −316407.53640 |  | 0.186 | 0.0410 |
| Our DFT code | r2scan | 500 | Fr12Pd20 | 84.120 | 4 | −316407.48818 |  | 0.208 | 0.0413 |
| Our DFT code | r2scan (spin) | 500 | Fr12Pd20O2 | 79.172 | 11 | −317541.34230 |  | 0.058 | 0.2646 |
| Our DFT code | r2scan | 500 | Fr12Pd20 | 84.120 | 4 | −316407.48784 |  | 0.208 | 0.0444 |
| Our DFT code | r2scan (spin) | 500 | Fr12Pd20O2 | 79.172 | 11 | −317542.05148 |  | 0.075 | 0.3714 |

Further known sources of error: the slab's atoms that were held still.
